# Powder patterns and thermal motion: SrCuHg3Au2I12, polymorph S708

DFT here is VASP in r²SCAN+rVV10.

The nominal charges in SrCuHg3Au2I12 are Sr +2, Cu +2, Hg +2, Au +1 and I -1.

Conventional cell of polymorph S708 at 300 K, from DFT's static cell and the learned potential's expansion by zero-point and thermal motion together
| Space group | a (Å) | b | c | α (°) | β | γ |
| --- | --- | --- | --- | --- | --- | --- |
| P1 | 8.717 | 13.623 | 14.719 | 115.2 | 105.9 | 89.9 |

Its highest X-ray peaks from 2θ = 3.1° to 70°, simulated for a wavelength of 1.5406 Å and lines 0.12° wide, each given by the reflection that adds the most at its top, and how far the learned potential's own cell would shift that
| h k l | d (Å) | 2θ (°) | Peak's height (highest = 100) | Shift in 2θ (°) |
| --- | --- | --- | --- | --- |
| 0 1 −2 | 7.050 | 12.55 | 61 | 0.17 |
| 0 2 2 | 3.664 | 24.27 | 100 | 0.21 |
| 2 2 −3 | 3.484 | 25.55 | 22 | 0.20 |
| 2 −3 1 | 3.115 | 28.64 | 21 | 0.38 |
| 2 0 −4 | 2.998 | 29.78 | 19 | 0.45 |
| 2 −3 2 | 2.935 | 30.43 | 17 | 0.39 |

Mean square displacements in S708 at 300 K, in the learned potential (Å²)
| Cu | Sr | I | Au | Hg |
| --- | --- | --- | --- | --- |
| 0.0770 | 0.0401 | 0.0440 | 0.0392 | 0.0722 |

Limits and warnings
Texture, absorption, anomalous scattering and diffuse scattering are left out.
Neutrons are strongly absorbed by natural Hg, and that absorption is left out.
With the force constants interpolated between the supercell's own wave vectors, S708 has imaginary modes down to 0.01i THz, which are left out of any sum that meets them. They may be artefacts of that interpolation.
In S708 56% of the rms force at 300 K isn't harmonic, so its values at that temperature and above are rough.
For Cu in S708 44% of the rms force isn't harmonic at 100 K, so that element's motion is rough from there.
No separate long-range electric term is added to the phonons, so the splitting of longitudinal from transverse optical modes is missing at Γ and rough near it.
